# Self-consistent phonons for S1: Na5SbO

Its self-consistent runs, the preliminary ones and those for corrections included. Energies and band edges depend on the cutoff and k-points, and different programs and functionals share no zero. A gap that is reported also takes in k-points off these meshes
| Program | Functional | Cutoff (eV) | Cell | Å³/atom | k-points | Energy (eV) | Band edges on its mesh (eV) | Pressure (GPa) | Largest force (eV/Å) |
| --- | --- | --- | --- | --- | --- | --- | --- | --- | --- |
| Our DFT code | r2scan+rvv10 | 500 | Na20Sb4O4 | 21.218 | 8 | −58040.26262 | 4.0935 5.4451 | 0.156 | 0.0263 |
| Our DFT code | r2scan+rvv10 | 500 | Na20Sb4O4 | 21.327 | 8 | −58040.27099 | 4.0509 5.3952 | 0.001 | 0.0063 |
| Our DFT code | r2scan+rvv10 | 500 | Na20Sb4O4 | 21.327 | 22 | −58040.27802 | 4.0499 5.3948 | 0.005 | 0.0061 |
| Our DFT code | r2scan+rvv10 | 500 | Na20Sb4O4 | 21.327 | 8 | −58040.27691 | 4.0157 5.8438 | 0.006 | 0.0067 |
| Our DFT code | r2scan+rvv10 | 500 | Na40Sb8O8 | 21.987 | 4 | −116077.75509 | 3.8146 5.4803 | −0.345 | 2.1808 |
| Our DFT code | r2scan+rvv10 | 500 | Na40Sb8O8 | 21.987 | 4 | −116078.19050 | 3.8456 5.4849 | −0.184 | 1.2576 |
| Our DFT code | r2scan+rvv10 | 500 | Na40Sb8O8 | 21.987 | 4 | −116078.29113 | 3.8400 5.4848 | −0.242 | 1.0010 |
| Our DFT code | r2scan+rvv10 | 500 | Na40Sb8O8 | 21.987 | 4 | −116077.90084 | 3.8520 5.4874 | −0.097 | 5.0468 |
| Our DFT code | r2scan+rvv10 | 500 | Na40Sb8O8 | 21.987 | 4 | −116077.83383 | 3.8956 5.4859 | −0.125 | 1.3101 |
| Our DFT code | r2scan+rvv10 | 500 | Na40Sb8O8 | 21.987 | 4 | −116077.84386 | 3.8194 5.4788 | −0.256 | 1.8788 |
| Our DFT code | r2scan+rvv10 | 500 | Na40Sb8O8 | 21.987 | 4 | −116078.40705 | 3.8541 5.4785 | −0.217 | 0.9132 |
| Our DFT code | r2scan+rvv10 | 500 | Na40Sb8O8 | 21.987 | 4 | −116078.56318 | 3.8211 5.4900 | −0.312 | 0.8303 |
| Our DFT code | r2scan+rvv10 | 500 | Na40Sb8O8 | 21.987 | 4 | −116078.60172 | 3.8128 5.4976 | −0.318 | 1.4558 |
| Our DFT code | r2scan+rvv10 | 500 | Na40Sb8O8 | 21.987 | 4 | −116077.86131 | 3.8366 5.4915 | 0.084 | 1.3313 |
| Our DFT code | r2scan+rvv10 | 500 | Na40Sb8O8 | 21.987 | 4 | −116077.97604 | 3.8156 5.4928 | −0.305 | 1.3234 |
| Our DFT code | r2scan+rvv10 | 500 | Na40Sb8O8 | 21.987 | 4 | −116077.91875 | 3.8480 5.4894 | −0.272 | 0.9693 |
| Our DFT code | r2scan+rvv10 | 500 | Na40Sb8O8 | 21.987 | 4 | −116078.12838 | 3.8456 5.4652 | −0.437 | 1.1758 |
| Our DFT code | r2scan+rvv10 | 500 | Na40Sb8O8 | 21.987 | 4 | −116077.97192 | 3.9044 5.4667 | −0.311 | 1.2178 |
